# A search under pressure: Al2ZnW3O13

DFT here is VASP in r²SCAN+rVV10.

The counts of neighbours here take only the O within 1.2 times a cation's shortest bond, which can leave out W's longest bonds.

P1 at 12 GPa, as DFT relaxed it:
P1; a 6.526, b 6.902, c 9.306, α 88.9, β 76.0, γ 65.8
Al 0.791 0.179 0.977
Al 0.260 0.388 0.657
Al 0.353 0.947 0.283
Al 0.748 0.614 0.351
Zn 0.220 0.810 0.023
Zn 0.658 0.032 0.720
W 0.786 0.091 0.348
W 0.226 0.909 0.654
W 0.788 0.687 0.984
W 0.224 0.304 0.027
W 0.680 0.532 0.707
W 0.332 0.461 0.298
O 0.811 0.979 0.516
O 0.216 0.009 0.477
O 0.551 0.354 0.684
O 0.453 0.652 0.319
O 0.489 0.835 0.082
O 0.888 0.522 0.140
O 0.292 0.531 0.100
O 0.938 0.063 0.775
O 0.717 0.449 0.914
O 0.129 0.479 0.875
O 0.985 0.402 0.630
O 0.764 0.753 0.794
O 0.194 0.665 0.619
O 0.028 0.592 0.374
O 0.811 0.336 0.387
O 0.259 0.219 0.220
O 0.372 0.752 0.815
O 0.599 0.704 0.555
O 0.342 0.109 0.703
O 0.649 0.251 0.178
O 0.645 0.900 0.304
O 0.084 0.939 0.242
O 0.417 0.294 0.449
O 0.528 0.164 0.938
O 0.081 0.139 0.998
O 0.891 0.886 0.011
Al has 6 O at 1.78–2.00 Å; Zn has 6 O at 1.88–2.11 Å; W has 4 to 6 O at 1.74–2.10 Å, not counting any longer bonds.

VASP's OSZICAR for P1 at 12 GPa, and the stress from its OUTCAR, to which the script adds a correction for the finite basis (the Pulay stress):
       N       E                     dE             d eps       ncg     rms          rms(c)
DAV:   1    -0.607989525732E+03   -0.60799E+03   -0.94148E+00 15512   0.241E+01    0.103E+02
DAV:   2    -0.607845863541E+03    0.14366E+00   -0.78917E-01 16680   0.203E+01    0.655E+01
DAV:   3    -0.607874061152E+03   -0.28198E-01   -0.23684E-01 17112   0.847E+00    0.144E+00
DAV:   4    -0.607847248584E+03    0.26813E-01   -0.63245E-02 17040   0.591E+00    0.880E-01
DAV:   5    -0.607848005867E+03   -0.75728E-03   -0.18064E-02 16424   0.676E-01    0.109E+00
DAV:   6    -0.607847996931E+03    0.89364E-05   -0.18082E-03 17800   0.503E-01    0.317E-01
DAV:   7    -0.607848238167E+03   -0.24124E-03   -0.81564E-04 16640   0.196E-01    0.340E-01
DAV:   8    -0.607848178383E+03    0.59784E-04   -0.19446E-04 15624   0.145E-01    0.432E-02
DAV:   9    -0.607848180312E+03   -0.19289E-05   -0.45443E-05  9040   0.409E-02
   1 F= -.60784818E+03 E0= -.60784818E+03  d E =-.151464E-42
  in kB     116.48454   116.19658   116.34711    -0.09111    -0.10067     0.05598
  external pressure =      116.34 kB  Pullay stress =        0.00 kB

P2 at 12 GPa, as DFT relaxed it:
P1; a 6.532, b 6.904, c 9.285, α 88.5, β 76.4, γ 65.6
Al 0.789 0.180 0.979
Al 0.655 0.047 0.724
Al 0.261 0.386 0.656
Al 0.348 0.949 0.284
Zn 0.214 0.810 0.027
Zn 0.756 0.607 0.349
W 0.784 0.082 0.355
W 0.223 0.907 0.657
W 0.784 0.690 0.982
W 0.224 0.304 0.023
W 0.677 0.535 0.706
W 0.338 0.457 0.297
O 0.794 0.975 0.532
O 0.214 0.011 0.481
O 0.556 0.342 0.688
O 0.438 0.659 0.315
O 0.488 0.837 0.080
O 0.894 0.516 0.126
O 0.293 0.526 0.095
O 0.924 0.063 0.770
O 0.716 0.453 0.911
O 0.128 0.479 0.868
O 0.982 0.406 0.634
O 0.747 0.773 0.788
O 0.192 0.667 0.619
O 0.043 0.594 0.377
O 0.813 0.317 0.399
O 0.258 0.218 0.215
O 0.364 0.746 0.819
O 0.582 0.710 0.564
O 0.360 0.100 0.706
O 0.657 0.251 0.178
O 0.632 0.919 0.302
O 0.080 0.938 0.244
O 0.417 0.294 0.453
O 0.532 0.162 0.927
O 0.083 0.138 0.993
O 0.889 0.886 0.009
Al has 6 O at 1.78–1.97 Å; Zn has 6 O at 1.92–2.11 Å; W has 5 or 6 O at 1.74–2.14 Å, not counting any longer bonds.

VASP's OSZICAR for P2 at 12 GPa, and the stress from its OUTCAR, to which the script adds a correction for the finite basis (the Pulay stress):
       N       E                     dE             d eps       ncg     rms          rms(c)
DAV:   1    -0.607910022875E+03   -0.60791E+03   -0.94136E+00 15168   0.262E+01    0.103E+02
DAV:   2    -0.607762619433E+03    0.14740E+00   -0.84826E-01 16696   0.232E+01    0.654E+01
DAV:   3    -0.607794589664E+03   -0.31970E-01   -0.21600E-01 16656   0.101E+01    0.132E+00
DAV:   4    -0.607764151142E+03    0.30439E-01   -0.68756E-02 17040   0.672E+00    0.715E-01
DAV:   5    -0.607765256409E+03   -0.11053E-02   -0.17589E-02 16544   0.627E-01    0.117E+00
DAV:   6    -0.607765223292E+03    0.33117E-04   -0.14509E-03 17328   0.450E-01    0.318E-01
DAV:   7    -0.607765525984E+03   -0.30269E-03   -0.87540E-04 16744   0.218E-01    0.382E-01
DAV:   8    -0.607765454404E+03    0.71580E-04   -0.16443E-04 15896   0.131E-01    0.520E-02
DAV:   9    -0.607765453742E+03    0.66122E-06   -0.35040E-05  8168   0.354E-02
   1 F= -.60776545E+03 E0= -.60776545E+03  d E =-.178970E-41
  in kB     116.40462   116.51732   116.35165    -0.04479    -0.09792     0.08749
  external pressure =      116.42 kB  Pullay stress =        0.00 kB

P3 at 12 GPa, as DFT relaxed it:
P1; a 6.521, b 6.999, c 9.280, α 87.5, β 75.9, γ 64.5
Al 0.212 0.816 0.022
Al 0.659 0.066 0.724
Al 0.646 0.542 0.729
Al 0.345 0.931 0.278
Zn 0.792 0.191 0.983
Zn 0.341 0.466 0.277
W 0.773 0.062 0.342
W 0.237 0.919 0.659
W 0.782 0.686 0.966
W 0.227 0.305 0.037
W 0.243 0.406 0.639
W 0.755 0.575 0.366
O 0.783 0.988 0.529
O 0.222 0.004 0.477
O 0.542 0.353 0.690
O 0.461 0.654 0.322
O 0.475 0.822 0.076
O 0.879 0.510 0.136
O 0.280 0.543 0.076
O 0.934 0.056 0.756
O 0.714 0.467 0.907
O 0.116 0.468 0.865
O 0.966 0.412 0.638
O 0.736 0.790 0.786
O 0.182 0.678 0.609
O 0.009 0.605 0.370
O 0.833 0.303 0.398
O 0.265 0.200 0.216
O 0.346 0.750 0.821
O 0.586 0.694 0.563
O 0.364 0.098 0.704
O 0.664 0.236 0.196
O 0.639 0.892 0.300
O 0.079 0.924 0.236
O 0.418 0.281 0.454
O 0.524 0.158 0.926
O 0.120 0.111 0.993
O 0.917 0.852 0.009
Al has 5 or 6 O at 1.80–1.99 Å; Zn has 6 O at 1.90–2.26 Å; W has 5 or 6 O at 1.77–2.12 Å, not counting any longer bonds.

VASP's OSZICAR for P3 at 12 GPa, and the stress from its OUTCAR, to which the script adds a correction for the finite basis (the Pulay stress):
       N       E                     dE             d eps       ncg     rms          rms(c)
DAV:   1    -0.607822683783E+03   -0.60782E+03   -0.97197E+00 15752   0.287E+01    0.103E+02
DAV:   2    -0.607656579336E+03    0.16610E+00   -0.97499E-01 15896   0.280E+01    0.648E+01
DAV:   3    -0.607705871088E+03   -0.49292E-01   -0.20938E-01 16440   0.127E+01    0.170E+00
DAV:   4    -0.607656184374E+03    0.49687E-01   -0.89977E-02 17040   0.760E+00    0.677E-01
DAV:   5    -0.607658289732E+03   -0.21054E-02   -0.21482E-02 15568   0.608E-01    0.120E+00
DAV:   6    -0.607658235037E+03    0.54695E-04   -0.16680E-03 17960   0.430E-01    0.468E-01
DAV:   7    -0.607658436846E+03   -0.20181E-03   -0.62471E-04 16080   0.152E-01    0.164E-01
DAV:   8    -0.607658483736E+03   -0.46890E-04   -0.33572E-05  9168   0.160E-01    0.320E-02
DAV:   9    -0.607658480303E+03    0.34325E-05   -0.47494E-05  9368   0.518E-02
   1 F= -.60765848E+03 E0= -.60765848E+03  d E =-.443958E-24
  in kB     115.27576   115.64688   115.36048     0.27543     0.21524    -0.04440
  external pressure =      115.43 kB  Pullay stress =        0.00 kB

ZnWO4 at 12 GPa, as DFT relaxed it:
P2/c; a 4.561, b 5.566, c 4.830, α 90.0, β 90.1, γ 90.0
Zn 2e 0.000 0.677 0.750
W 2f 0.500 0.185 0.750
O 4g 0.276 0.103 0.065
O 4g 0.243 0.385 0.594
Zn has 6 O at 1.97–2.11 Å; W has 6 O at 1.78–2.10 Å.

VASP's OSZICAR for ZnWO4 at 12 GPa, and the stress from its OUTCAR, to which the script adds a correction for the finite basis (the Pulay stress):
       N       E                     dE             d eps       ncg     rms          rms(c)
DAV:   1    -0.195436686189E+03   -0.19544E+03   -0.29436E+00  8568   0.252E+01    0.633E+01
DAV:   2    -0.195346990321E+03    0.89696E-01   -0.43472E-01  8760   0.272E+01    0.386E+01
DAV:   3    -0.195386470593E+03   -0.39480E-01   -0.10412E-01  9152   0.135E+01    0.314E+00
DAV:   4    -0.195341031064E+03    0.45440E-01   -0.44055E-02  9248   0.758E+00    0.653E-01
DAV:   5    -0.195343458986E+03   -0.24279E-02   -0.13983E-02  8672   0.746E-01    0.124E+00
DAV:   6    -0.195343464680E+03   -0.56938E-05   -0.57581E-04 10304   0.247E-01    0.944E-01
DAV:   7    -0.195343525164E+03   -0.60484E-04   -0.18843E-04  9396   0.307E-01    0.738E-01
DAV:   8    -0.195343576002E+03   -0.50838E-04   -0.46822E-05  7424   0.203E-01    0.566E-02
DAV:   9    -0.195343576138E+03   -0.13612E-06   -0.12806E-06  4024   0.234E-02
   1 F= -.19534358E+03 E0= -.19534358E+03  d E =-.349989E-16
  in kB     117.10609   117.08711   117.08704     0.00000     0.00000    -0.03236
  external pressure =      117.09 kB  Pullay stress =        0.00 kB

WO3 at 12 GPa, as DFT relaxed it:
P21/c; a 5.123, b 4.714, c 7.215, α 90.0, β 96.2, γ 90.0
W 4e 0.743 0.257 0.208
O 4e 0.252 0.899 0.012
O 4e 0.064 0.075 0.322
O 4e 0.424 0.435 0.179
W has 5 O at 1.76–1.96 Å, not counting any longer bonds.

VASP's OSZICAR for WO3 at 12 GPa, and the stress from its OUTCAR, to which the script adds a correction for the finite basis (the Pulay stress):
       N       E                     dE             d eps       ncg     rms          rms(c)
DAV:   1    -0.319143809624E+03   -0.31914E+03   -0.45840E+00  5298   0.151E+01    0.905E+01
DAV:   2    -0.318228739047E+03    0.91507E+00   -0.17600E+00  6408   0.136E+01    0.494E+01
DAV:   3    -0.318367829555E+03   -0.13909E+00   -0.66287E-01  6172   0.763E+00    0.160E+01
DAV:   4    -0.318201656996E+03    0.16617E+00   -0.20793E-01  6232   0.440E+00    0.295E-01
DAV:   5    -0.318206664007E+03   -0.50070E-02   -0.30099E-02  5634   0.101E+00    0.957E-01
DAV:   6    -0.318206817702E+03   -0.15369E-03   -0.19269E-03  6336   0.299E-01    0.848E-01
DAV:   7    -0.318206819120E+03   -0.14177E-05   -0.13073E-04  6170   0.817E-02    0.269E-01
DAV:   8    -0.318206809777E+03    0.93429E-05   -0.82237E-06  3288   0.239E-02    0.302E-02
DAV:   9    -0.318206809795E+03   -0.18412E-07   -0.21207E-06  2756   0.199E-02
   1 F= -.31820681E+03 E0= -.31820681E+03  d E =-.122955E-57
  in kB     115.63865   115.53334   115.16468     0.00000     0.00000    -0.09689
  external pressure =      115.45 kB  Pullay stress =        0.00 kB

Al2WO6 at 12 GPa, as DFT relaxed it:
P42/mnm; a 4.402, b 4.402, c 8.493, α 90.0, β 90.0, γ 90.0
Al 4e 0.500 0.500 0.335
W 2b 0.500 0.500 0.000
O 8j 0.800 0.800 0.332
O 4f 0.806 0.806 0.000
Al has 6 O at 1.85–1.89 Å; W has 6 O at 1.89–1.90 Å.

VASP's OSZICAR for Al2WO6 at 12 GPa, and the stress from its OUTCAR, to which the script adds a correction for the finite basis (the Pulay stress):
       N       E                     dE             d eps       ncg     rms          rms(c)
DAV:   1    -0.254591164095E+03   -0.25459E+03   -0.39111E+00  2376   0.145E+01    0.701E+01
DAV:   2    -0.254415076855E+03    0.17609E+00   -0.33341E-01  3056   0.538E+00    0.403E+01
DAV:   3    -0.254444197654E+03   -0.29121E-01   -0.82034E-02  2928   0.314E+00    0.705E+00
DAV:   4    -0.254413900225E+03    0.30297E-01   -0.27917E-02  3008   0.175E+00    0.629E-01
DAV:   5    -0.254415524867E+03   -0.16246E-02   -0.66028E-03  2752   0.439E-01    0.630E-01
DAV:   6    -0.254415596845E+03   -0.71978E-04   -0.37075E-04  2960   0.141E-01    0.289E-01
DAV:   7    -0.254415714684E+03   -0.11784E-03   -0.10734E-04  3016   0.733E-02    0.465E-01
DAV:   8    -0.254415647321E+03    0.67363E-04   -0.42495E-05  2752   0.593E-02    0.231E-01
DAV:   9    -0.254415661987E+03   -0.14666E-04   -0.18483E-06  1328   0.161E-02    0.960E-02
DAV:  10    -0.254415664764E+03   -0.27772E-05   -0.58195E-07  1248   0.803E-03
   1 F= -.25441566E+03 E0= -.25441566E+03  d E =-.700846E-50
  in kB     116.11852   116.11852   117.09014     0.00000     0.00000     0.00000
  external pressure =      116.44 kB  Pullay stress =        0.00 kB
